# Thermodynamic integration for Re: CoRe6Au

Its self-consistent runs, the preliminary ones and those for corrections included. Energies and band edges depend on the cutoff and k-points, and different programs and functionals share no zero
| Program | Functional | Cutoff (eV) | Cell | Å³/atom | k-points | Energy (eV) | Pressure (GPa) | Largest force (eV/Å) |
| --- | --- | --- | --- | --- | --- | --- | --- | --- |
| VASP | r2scan+rvv10 | 600 | Re2 | 14.602 | 120 | −107.72821 | 0.216 | 0.0000 |
| VASP | r2scan+rvv10 | 600 | Re16 | 16.156 | 55 | −851.24976 | −5.820 | 5.7697 |
| VASP | r2scan+rvv10 | 600 | Re16 | 14.607 | 37 | −860.62539 | 3.729 | 2.9377 |
| VASP | r2scan+rvv10 | 600 | Re24 | 16.049 | 31 | −1271.59618 | 6.642 | 11.2500 |
| VASP | r2scan+rvv10 | 600 | Re24 | 15.386 | 26 | −1283.62119 | −2.567 | 5.3592 |
| VASP | r2scan+rvv10 | 600 | Re16 | 16.233 | 55 | −851.16678 | −7.468 | 4.8856 |
| VASP | r2scan+rvv10 | 600 | Re16 | 15.708 | 37 | −856.84015 | −12.668 | 2.9664 |
| VASP | r2scan+rvv10 | 600 | Re24 | 15.732 | 31 | −1282.86592 | −8.486 | 5.3663 |
| VASP | r2scan+rvv10 | 600 | Re24 | 15.224 | 26 | −1285.58531 | −1.173 | 4.5928 |
| VASP | r2scan+rvv10 | 600 | Re16 | 16.067 | 55 | −852.97944 | −8.033 | 3.9082 |
| VASP | r2scan+rvv10 | 600 | Re16 | 15.485 | 37 | −857.99459 | −10.134 | 3.7704 |
| VASP | r2scan+rvv10 | 600 | Re24 | 14.948 | 31 | −1289.93286 | −3.798 | 2.3077 |
| VASP | r2scan+rvv10 | 600 | Re24 | 14.804 | 26 | −1287.28855 | 5.583 | 4.7003 |
| VASP | r2scan+rvv10 | 600 | Re16 | 14.928 | 55 | −858.65141 | 1.468 | 3.8037 |
| VASP | r2scan+rvv10 | 600 | Re16 | 16.554 | 37 | −844.81822 | 0.188 | 6.8081 |
| VASP | r2scan+rvv10 | 600 | Re24 | 15.669 | 31 | −1286.34652 | −13.968 | 4.0811 |
| VASP | r2scan+rvv10 | 600 | Re24 | 17.143 | 26 | −1268.64942 | −8.582 | 6.4602 |
| VASP | r2scan+rvv10 | 600 | Re16 | 16.516 | 55 | −847.43362 | 0.546 | 11.2241 |
| VASP | r2scan+rvv10 | 600 | Re16 | 17.971 | 37 | −844.09563 | −12.089 | 4.4028 |
